# Piezoelectricity, polarisation and second harmonics: NaZn2AsSe, polymorph S233

The nominal charges in NaZn2AsSe are Na +1, Zn +2, As -3 and Se -2.

Settings, polymorph S233 of NaZn2AsSe
Our DFT code, 500 eV, 0 K, no spin or spin–orbit coupling; structure and forces: r²SCAN+rVV10; field response: r²SCAN
error bars cover: the Born charges and frequencies, but not the strained cells' k-mesh, cutoff or step; for any second harmonics, the program's bound; never the functional's error or temperature
not calculated: domains, averaging over orderings

Piezoelectric stress tensor e (C/m²), atoms free, polymorph S233 of NaZn2AsSe, point group 6mm, single domain
   xx     yy     zz      yz     xz     xy
x  0.000  0.000  0.000   0.000  0.072  0.000
y  0.000  0.000  0.000   0.072  0.000  0.000
z  0.349  0.349  -0.153  0.000  0.000  0.000
largest in size: 0.35 ± 0.01 C/m², unsettled on its k-mesh (field response in HSE06: 0.35, unsettled on its k-mesh)

Piezoelectric strain tensor d
lowest elastic eigenvalue, with shear constants doubled: 40.1 GPa; lowest mode: 40 cm⁻¹
largest entry: d₃₃ = -4.2 pC/N
largest longitudinal over all directions: 4.2 ± 0.1 pC/N, unsettled on its k-mesh (field response in HSE06: 4.2, unsettled on its k-mesh)

Polarisation, linear in the Born charges, from the nearest centrosymmetric arrangement in the cell
largest shift: 1.10 Å
polarisation: undefined, no reference near enough

Static second-harmonic coefficients (pm/V), r²SCAN
largest entry: d₃₃ = 41 ± 36
powder root mean square: 17.3

Wall time and hardware
Our DFT code, r²SCAN+rVV10, the stress and forces of a strained cell: 10 atoms (P6_3mc at rest), 9×9×3 k-points, 500 eV, 52 s (median of 11 runs) on 16 CPU threads (Intel(R) Xeon(R) Processor @ 2.30GHz)
Our DFT code, r²SCAN+rVV10, the stress and forces of a strained cell: 10 atoms (P6_3mc at rest), 9×9×3 k-points, 500 eV, 73 s on 16 CPU threads (Intel(R) Xeon(R) Processor)
